# Excerpts of the DFT runs: CaTi2V4O15

Calculated with VASP (r²SCAN+rVV10).

The nominal charges in CaTi2V4O15 are Ca +2, Ti +4, V +5 and O -2.

VASP, the last line of OSZICAR for every state that had DFT:
polymorph S12, state S12, 22 atoms: 1 F= -.25445389E+03 E0= -.25445389E+03  d E =-.498595E-26
    E0 / atoms = -254.45389 / 22 = -11.56609 eV
polymorph S40, state S40, 44 atoms: 1 F= -.50874934E+03 E0= -.50874934E+03  d E =-.244265E-17
    E0 / atoms = -508.74934 / 44 = -11.56249 eV
polymorph F3, state F3-1, 44 atoms: 1 F= -.50873108E+03 E0= -.50873108E+03  d E =-.647415E-19
    E0 / atoms = -508.73108 / 44 = -11.56207 eV
polymorph F1, state F1-1, 44 atoms: 1 F= -.50867649E+03 E0= -.50867649E+03  d E =-.184584E-26
    E0 / atoms = -508.67649 / 44 = -11.56083 eV
polymorph S68, state S68, 22 atoms: 1 F= -.25428549E+03 E0= -.25428549E+03  d E =-.313640E-13
    E0 / atoms = -254.28549 / 22 = -11.55843 eV
polymorph F1, state F1-3, 44 atoms: 1 F= -.50856671E+03 E0= -.50856671E+03  d E =-.222937E-27
    E0 / atoms = -508.56671 / 44 = -11.55833 eV
polymorph F2, state F2-1, 44 atoms: 1 F= -.50848972E+03 E0= -.50848972E+03  d E =-.947070E-61
    E0 / atoms = -508.48972 / 44 = -11.55658 eV
polymorph F1, state F1-4, 44 atoms: 1 F= -.50847490E+03 E0= -.50847490E+03  d E =-.158852E-14
    E0 / atoms = -508.47490 / 44 = -11.55625 eV
polymorph F2, state F2-3, 44 atoms: 1 F= -.50837128E+03 E0= -.50837128E+03  d E =-.544279E-30
    E0 / atoms = -508.37128 / 44 = -11.55389 eV
polymorph S35, state S35, 44 atoms: 1 F= -.50829459E+03 E0= -.50829459E+03  d E =-.328833E-39
    E0 / atoms = -508.29459 / 44 = -11.55215 eV
polymorph F1, state F1-11, 44 atoms: 1 F= -.50828566E+03 E0= -.50828566E+03  d E =-.740610E-23
    E0 / atoms = -508.28566 / 44 = -11.55195 eV
polymorph S30, state S30, 44 atoms: 1 F= -.50822853E+03 E0= -.50822853E+03  d E =-.463381E-64
    E0 / atoms = -508.22853 / 44 = -11.55065 eV
polymorph S85, state S85, 22 atoms: 1 F= -.25403938E+03 E0= -.25403938E+03  d E =-.850887E-16
    E0 / atoms = -254.03938 / 22 = -11.54724 eV
polymorph S26, state S26, 44 atoms: 1 F= -.50806063E+03 E0= -.50806063E+03  d E =-.711485E-13
    E0 / atoms = -508.06063 / 44 = -11.54683 eV
polymorph S26, state S28, 22 atoms: 1 F= -.25403002E+03 E0= -.25403002E+03  d E =-.786652E-14
    E0 / atoms = -254.03002 / 22 = -11.54682 eV
polymorph S24, state S24, 44 atoms: 1 F= -.50805579E+03 E0= -.50805579E+03  d E =-.404307E-25
    E0 / atoms = -508.05579 / 44 = -11.54672 eV
polymorph S24, state S23, 22 atoms: 1 F= -.25402656E+03 E0= -.25402656E+03  d E =-.780309E-12
    E0 / atoms = -254.02656 / 22 = -11.54666 eV
polymorph F2, state F2-9, 44 atoms: 1 F= -.50795125E+03 E0= -.50795125E+03  d E =-.675833E-16
    E0 / atoms = -507.95125 / 44 = -11.54435 eV
polymorph S72, state S72, 22 atoms: 1 F= -.25371256E+03 E0= -.25371256E+03  d E =-.104558E-16
    E0 / atoms = -253.71256 / 22 = -11.53239 eV
polymorph S119, state S119, 22 atoms: 1 F= -.25370502E+03 E0= -.25370502E+03  d E =-.901738E-23
    E0 / atoms = -253.70502 / 22 = -11.53205 eV
polymorph F1, state F1-SQS, 44 atoms: 1 F= -.50709863E+03 E0= -.50709863E+03  d E =-.361940E-23
    E0 / atoms = -507.09863 / 44 = -11.52497 eV

VASP's OSZICAR for state S12:
       N       E                     dE             d eps       ncg     rms          rms(c)
DAV:   1    -0.254990634625E+03   -0.25499E+03   -0.47730E+00  9936   0.315E+01    0.548E+00
DAV:   2    -0.254963182637E+03    0.27452E-01   -0.22760E+00  9568   0.349E+01    0.604E+00
DAV:   3    -0.254448417003E+03    0.51477E+00   -0.60795E-01  9812   0.212E+01    0.108E+00
DAV:   4    -0.254452507170E+03   -0.40902E-02   -0.11659E-01 10184   0.302E+00    0.614E-01
DAV:   5    -0.254453475991E+03   -0.96882E-03   -0.17198E-02 10392   0.113E+00    0.314E-01
DAV:   6    -0.254453940329E+03   -0.46434E-03   -0.36222E-03  9856   0.733E-01    0.129E-01
DAV:   7    -0.254453903097E+03    0.37232E-04   -0.10188E-03  9944   0.541E-01    0.663E-02
DAV:   8    -0.254453890568E+03    0.12529E-04   -0.23660E-04  9624   0.214E-01    0.304E-02
DAV:   9    -0.254453892432E+03   -0.18646E-05   -0.65840E-05  8112   0.802E-02
   1 F= -.25445389E+03 E0= -.25445389E+03  d E =-.498595E-26

VASP's OUTCAR for state S12, positions and forces, with the atoms in the order O O O O O O O O O O O O O O O Ca Ti Ti V V V V:
 POSITION                                       TOTAL-FORCE (eV/Angst)
 -----------------------------------------------------------------------------------
     -7.45157      1.64467     -3.88719        -0.011669     -0.016244      0.024640
     -1.57130      0.27111     -0.44026         0.011735      0.006537     -0.018883
     -8.83095      0.27111     -7.27895        -0.011735      0.006537      0.018883
     -6.56926      2.55465     -6.40416        -0.022024     -0.001247     -0.008836
     -2.95067      1.64467     -3.83203         0.011669     -0.016244     -0.024640
     -2.82410     -1.04041     -3.28069        -0.016391      0.018058     -0.022531
     -5.20112      0.17673     -3.85961        -0.000000     -0.009431      0.000000
     -3.83299     -2.78545     -1.31506         0.022024     -0.001247      0.008836
     -9.33249      2.60640     -5.67605        -0.027367      0.003395      0.002419
     -1.06975     -2.73370     -2.04317         0.027367      0.003395     -0.002419
     -4.02809     -1.59745     -5.70526         0.011896      0.014559      0.026745
     -6.29213      0.96382     -1.37953        -0.015236     -0.025167     -0.011352
     -7.57815     -1.04041     -4.43853         0.016391      0.018058      0.022531
     -6.37416     -1.59745     -2.01395        -0.011896      0.014559     -0.026745
     -4.11012      0.96382     -6.33969         0.015236     -0.025167      0.011352
     -0.00000     -3.26403      0.00000         0.000000      0.020891     -0.000000
     -3.59750      0.04051     -4.65191         0.005607     -0.000410     -0.022463
     -6.80475      0.04051     -3.06730        -0.005607     -0.000410      0.022463
     -5.61592     -2.80775     -1.07531         0.011285     -0.001683     -0.001444
     -7.74756      2.76435     -5.11428         0.008841     -0.003528     -0.026715
     -4.78633      2.53235     -6.64390        -0.011285     -0.001683      0.001444
     -2.65468     -2.57575     -2.60493        -0.008841     -0.003528      0.026715
 -----------------------------------------------------------------------------------
    total drift:                               -0.000128     -0.004859     -0.000116
